# The study of a defect for F1-1: Na15TaVSbO15

Its self-consistent runs, the preliminary ones and those for corrections included. Energies and band edges depend on the cutoff and k-points, and different programs and functionals share no zero. A gap that is reported also takes in k-points off these meshes
| Program | Functional | Cutoff (eV) | Cell | Å³/atom | k-points | Energy (eV) | Band edges on its mesh (eV) | Pressure (GPa) | Largest force (eV/Å) |
| --- | --- | --- | --- | --- | --- | --- | --- | --- | --- |
| Our DFT code | r2scan+rvv10 | 500 | Na15Ta1V1Sb1O15 | 13.297 | 10 | −50229.11358 | 4.9079 7.3909 | 0.198 | 0.1117 |
| Our DFT code | r2scan+rvv10 | 500 | Na15Ta1V1Sb1O15 | 13.364 | 10 | −50229.11676 | 4.8647 7.3362 | −0.005 | 0.0059 |
| Our DFT code | r2scan+rvv10 | 500 | Na15Ta1V1Sb1O15 | 13.364 | 32 | −50229.11684 | 4.8653 7.3362 | −0.005 | 0.0058 |
| Our DFT code | r2scan (the frozen core as stored) | 500 | Na15Ta1V1Sb1O15 | 13.364 | 10 | −50245.40253 | 4.8934 7.4335 | 0.716 | 0.0459 |
| Our DFT code | r2scan (the frozen core as stored) | 500 | Na15Ta1V1Sb1O15 | 13.364 | 32 | −50245.40260 | 4.8939 7.4284 | 0.716 | 0.0458 |
| Our DFT code | r2scan (the frozen core as stored) | 500 | Na15Ta1V1Sb1O15 | 13.364 | 32 | −50245.40260 | 4.8939 7.4284 |  |  |
| Our DFT code | hse06 (the frozen core as stored) | 500 | Na15Ta1V1Sb1O15 | 13.364 | 12 | −50161.73732 | 4.1290 7.7302 |  |  |
| Our DFT code | r2scan (the frozen core as stored) | 500 | Na15Ta1V1Sb1O15 | 13.364 | 16 | −50245.40258 | 4.8853 7.4402 | 0.716 | 0.0458 |
| VASP | r2scan | 420 | Na15Ta1V1Sb1O15 | 13.364 | 16 | −298.26217 |  | −0.999 | 0.4174 |
| VASP | r2scan+rvv10 | 420 | Na15Ta1V1Sb1O15 | 13.364 | 16 | −290.65286 |  | −1.751 | 0.4530 |
| Our DFT code | r2scan | 500 | Na15Ta1V1Sb1O15 | 13.364 | 10 | −50245.38974 | 4.8948 7.4363 | 0.745 | 0.0405 |
| Our DFT code | r2scan | 500 | Na15Ta1V1Sb1O15 | 13.364 | 32 | −50245.38981 | 4.8953 7.4312 | 0.745 | 0.0405 |
| Our DFT code | r2scan | 500 | Na15Ta1V1Sb1O15 | 13.364 | 10 | −50245.38974 | 4.8948 7.4363 |  |  |
| Our DFT code | r2scan | 500 | Na15Ta1V1Sb1O15 | 13.364 | 19 | −50245.38977 | 4.8918 7.4322 |  |  |
| VASP | r2scan+rvv10 | 420 | H2 | 764.940 | 1 | −6.80923 |  | −0.011 | 0.0265 |
| VASP | r2scan+rvv10 | 420 | Na1 | 37.656 | 56 | −3.27982 |  | −0.263 | 0.0000 |
| VASP | r2scan+rvv10 | 420 | Sb2 | 31.584 | 111 | −51.07742 |  | −0.519 | 0.0882 |
| VASP | r2scan+rvv10 | 420 | Ta1 | 18.044 | 104 | −48.41503 |  | −0.911 | 0.0000 |
| VASP | r2scan+rvv10 | 420 | V1 | 13.261 | 145 | −13.81436 |  | −1.153 | 0.0000 |
| Our DFT code | r2scan+rvv10 (spin) | 500 | Na2O1 | 13.767 | 16 | −3546.14759 | 3.3025 5.8900 | −0.272 | 0.0000 |
| Our DFT code | r2scan+rvv10 | 500 | Na2O1 | 13.767 | 10 | −3546.14734 | 3.2957 5.8901 | −0.273 | 0.0000 |
| Our DFT code | r2scan+rvv10 | 500 | Na2O1 | 13.767 | 45 | −3546.14764 | 3.3050 5.8900 | −0.272 | 0.0000 |
| Our DFT code | r2scan+rvv10 (spin) | 500 | Na6Sb2O8 | 12.112 | 20 | −26478.51674 | 5.6502 8.6530 | −1.231 | 0.0911 |
| Our DFT code | r2scan+rvv10 | 500 | Na6Sb2O8 | 11.952 | 14 | −26478.52705 | 5.7861 8.8804 | 0.116 | 0.0398 |
| Our DFT code | r2scan+rvv10 | 500 | Na6Sb2O8 | 11.952 | 63 | −26478.52750 | 5.7859 8.8803 | 0.118 | 0.0399 |
| Our DFT code | r2scan+rvv10 (spin) | 500 | Na12Ta4O16 | 12.094 | 13 | −66756.22409 | 5.6904 10.8863 | −1.140 | 0.0950 |
| Our DFT code | r2scan+rvv10 | 500 | Na12Ta4O16 | 11.938 | 10 | −66756.24342 | 5.8279 11.0544 | 0.039 | 0.0219 |
| Our DFT code | r2scan+rvv10 | 500 | Na12Ta4O16 | 11.938 | 37 | −66756.24358 | 5.8279 11.0389 | 0.040 | 0.0218 |
| Our DFT code | r2scan+rvv10 (spin) | 500 | Na20V4O20 | 14.091 | 8 | −52833.93402 | 4.2317 6.6261 | −2.420 | 0.4561 |
| Our DFT code | r2scan+rvv10 | 500 | Na20V4O20 | 13.463 | 6 | −52834.22396 | 4.6236 7.0862 | −0.005 | 0.0402 |
| Our DFT code | r2scan+rvv10 | 500 | Na20V4O20 | 13.463 | 22 | −52834.22385 | 4.6235 7.0863 | −0.005 | 0.0402 |
| Our DFT code | r2scan+rvv10 (spin) | 500 | Na4H4O4 | 9.516 | 24 | −8296.51766 | 2.2796 6.5212 | −0.990 | 0.0332 |
| Our DFT code | r2scan+rvv10 | 500 | Na4H4O4 | 9.294 | 18 | −8296.52627 | 2.4749 6.8071 | 0.038 | 0.0071 |
| Our DFT code | r2scan+rvv10 | 500 | Na4H4O4 | 9.294 | 72 | −8296.52635 | 2.4749 6.8071 | 0.038 | 0.0071 |
| Our DFT code | r2scan+rvv10 (spin) | 500 | Na12Sb4O12 | 15.116 | 4 | −50682.88925 | 4.9032 8.2547 | −0.972 | 0.1177 |
| Our DFT code | r2scan+rvv10 | 500 | Na12Sb4O12 | 14.886 | 4 | −50682.90843 | 5.0548 8.4094 | 0.069 | 0.0519 |
| Our DFT code | r2scan+rvv10 | 500 | Na12Sb4O12 | 14.886 | 10 | −50682.90847 | 5.0552 8.4136 | 0.069 | 0.0519 |
| Our DFT code | r2scan+rvv10 (spin) | 500 | Na5Sb1O5 | 12.900 | 23 | −16785.35826 | 4.8711 7.2624 | −0.700 | 0.1105 |
| Our DFT code | r2scan+rvv10 | 500 | Na5Sb1O5 | 12.800 | 13 | −16785.36054 | 4.9596 7.3849 | 0.043 | 0.0188 |
| Our DFT code | r2scan+rvv10 | 500 | Na5Sb1O5 | 12.800 | 86 | −16785.36175 | 4.9588 7.3847 | 0.045 | 0.0195 |
| Our DFT code | r2scan+rvv10 (spin) | 500 | Na16V4H4O20 | 12.986 | 8 | −46945.73882 | 2.4661 6.8241 | −3.111 | 0.4935 |
| Our DFT code | r2scan+rvv10 | 500 | Na16V4H4O20 | 12.197 | 8 | −46946.10523 | 2.9813 7.3776 | 0.003 | 0.0253 |
| Our DFT code | r2scan+rvv10 | 500 | Na16V4H4O20 | 12.197 | 20 | −46946.10519 | 2.9831 7.3624 | 0.004 | 0.0253 |

Its other runs
| Program | Run | Functional | Cutoff or basis | Atoms | k-mesh | Charge | Energy (eV) | Levels round the gap (eV) |
| --- | --- | --- | --- | --- | --- | --- | --- | --- |
| VASP | supercell | pbesol | 420 eV | 66 | one point |  | −375.74679 | 1.776 1.793 4.025 4.054 |
| VASP | supercell | pbesol | 420 eV | 67 | one point | +1 | −381.36564 | 1.906 1.931 3.517 3.553 |
| VASP | supercell | pbesol | 420 eV | 67 | one point | +1 | −381.36990 | 1.932 1.950 3.837 3.844 |
| VASP | supercell | pbesol | 420 eV | 67 | one point | +1 | −382.27625 | 1.907 1.925 4.099 4.109 |
| VASP | supercell | pbesol | 420 eV | 67 | one point | +1 | −380.71700 | 1.953 1.969 3.074 3.287 |
| VASP | supercell | pbesol | 420 eV | 67 | one point | -1 | −375.93554 | 1.774 1.797 3.944 3.959 |
| VASP | supercell | pbesol | 420 eV | 67 | one point | -1 | −375.93579 | 1.771 1.795 3.943 3.958 |
| VASP | supercell | pbesol | 420 eV | 67 | one point | -1 | −375.50000 | 1.797 1.826 3.923 3.945 |
| VASP | supercell | pbesol | 420 eV | 67 | one point | -1 | −375.50630 | 1.785 1.831 3.927 3.941 |
| VASP | supercell | pbesol | 420 eV | 67 | one point |  | −378.07097 | 1.802 4.171 4.280 4.300; 1.786 1.804 4.377 4.418 |
| VASP | supercell | pbesol | 420 eV | 67 | one point |  | −377.63510 | 1.531 1.538 4.050 4.068; 1.594 1.631 1.645 4.051 |
| VASP | supercell | r2scan+rvv10 | 420 eV | 66 | one point |  | −581.33720 | 1.194 1.213 3.674 3.701 |
| VASP | supercell | r2scan+rvv10 | 420 eV | 67 | one point | +1 | −587.49048 | 1.331 1.341 3.764 3.776 |
| VASP | supercell | r2scan+rvv10 | 420 eV | 67 | one point | -1 | −582.19629 | 1.202 1.217 3.592 3.600 |
| VASP | supercell | r2scan+rvv10 | 420 eV | 67 | one point |  | −583.74769 | 1.206 3.756 3.797 3.964; 1.193 1.206 4.121 4.219 |
| VASP | supercell distorted for a carrier | pbesol | 420 eV | 67 | one point | +1 | −381.69611 | 2.053 2.076 2.894 2.972 |
| VASP | supercell distorted for a carrier | pbesol | 420 eV | 67 | one point | +1 | −381.70001 | 2.052 2.075 2.894 2.985 |
| VASP | supercell distorted for a carrier | pbesol | 420 eV | 67 | one point | +1 | −381.64650 | 2.060 2.083 2.846 2.944 |
| VASP | supercell distorted for a carrier | r2scan+rvv10 | 420 eV | 67 | one point | +1 | −586.83798 | 1.500 1.510 2.431 2.560 |
| VASP | supercell | pbesol | 420 eV | 67 | one point | +1 | −382.27602 | 1.905 1.922 4.116 4.127 |
